# A search for the first reaction for S6: K2Tl2Ag2Sn9Au3Cl27

Its self-consistent runs, the preliminary ones and those for corrections included. Energies and band edges depend on the program, functional, cutoff and k-points. VASP's pressures are less well converged than its energies
| Program | Functional | Cutoff (eV) | Cell | Å³/atom | k-points | Energy (eV) | Pressure (GPa) | Largest force (eV/Å) |
| --- | --- | --- | --- | --- | --- | --- | --- | --- |
| VASP | r2scan+rvv10 (spin) | 500 | Ag1Au1 | 17.604 | 24 | −68.32530 |  | 0.0000 |
| VASP | r2scan+rvv10 | 600 | Ag1Au1 | 17.096 | 60 | −68.33997 | −0.061 | 0.0000 |
| VASP | r2scan+rvv10 (spin) | 500 | Ag1Au1 | 17.096 | 120 | −68.32110 |  | 0.0000 |
| VASP | r2scan+rvv10 | 500 | Ag1Au1 | 17.096 | 120 | −68.32110 |  | 0.0000 |
| VASP | r2scan+rvv10 | 600 | Ag1Au1 | 17.096 | 275 | −68.34628 | −0.111 | 0.0000 |
| VASP | r2scan+rvv10 (spin) | 500 | Ag1Au3 | 17.686 | 10 | −167.12751 |  | 0.0000 |
| VASP | r2scan+rvv10 | 600 | Ag1Au3 | 17.173 | 10 | −167.26592 | −0.050 | 0.0000 |
| VASP | r2scan+rvv10 (spin) | 500 | Ag1Au3 | 17.173 | 28 | −167.25252 |  | 0.0000 |
| VASP | r2scan+rvv10 | 500 | Ag1Au3 | 17.173 | 28 | −167.25252 |  | 0.0000 |
| VASP | r2scan+rvv10 | 600 | Ag1Au3 | 17.173 | 70 | −167.28476 | −0.105 | 0.0000 |
| VASP | r2scan+rvv10 (spin) | 500 | Sn4Cl8 | 27.847 | 8 | −157.57298 |  | 0.0579 |
| VASP | r2scan+rvv10 | 600 | Sn4Cl8 | 26.199 | 6 | −157.63218 | 0.082 | 0.0134 |
| VASP | r2scan+rvv10 | 600 | Sn4Cl8 | 26.199 | 20 | −157.66747 | 0.084 | 0.0335 |
| VASP | r2scan+rvv10 (spin) | 500 | Ag4Cl12Sn2 | 26.693 | 8 | −209.73834 |  | 0.0753 |
| VASP | r2scan+rvv10 | 600 | Ag4Cl12Sn2 | 24.931 | 5 | −209.98858 | 0.013 | 0.0105 |
| VASP | r2scan+rvv10 | 600 | Ag4Cl12Sn2 | 24.931 | 16 | −209.99025 | 0.076 | 0.0123 |
| VASP | r2scan+rvv10 (spin) | 500 | K4Sn2Cl12 | 28.608 | 6 | −182.03027 |  | 0.0169 |
| VASP | r2scan+rvv10 | 600 | K4Sn2Cl12 | 26.981 | 5 | −182.13282 | 0.062 | 0.0134 |
| VASP | r2scan+rvv10 | 600 | K4Sn2Cl12 | 26.981 | 18 | −182.13374 | 0.131 | 0.0120 |
| VASP | r2scan+rvv10 (spin) | 500 | Tl2Sn1Cl6 | 27.966 | 4 | −175.57515 |  | 0.0489 |
| VASP | r2scan+rvv10 | 600 | Tl2Sn1Cl6 | 26.741 | 3 | −175.62419 | 0.006 | 0.0016 |
| VASP | r2scan+rvv10 | 600 | Tl2Sn1Cl6 | 26.741 | 10 | −175.62311 | 0.056 | 0.0001 |
| VASP | r2scan+rvv10 | 600 | O1H2 | 650.000 | 1 | −15.06425 | −0.002 | 0.0013 |
| VASP | r2scan+rvv10 | 600 | O1H2 | 650.000 | 1 | −15.06426 | −0.002 | 0.0012 |
| VASP | r2scan+rvv10 (spin) | 500 | H24O12 | 7.553 | 6 | −189.25167 |  | 0.1471 |
| VASP | r2scan+rvv10 | 600 | H24O12 | 7.623 | 6 | −189.36414 | 0.038 | 0.0126 |
| VASP | r2scan+rvv10 | 600 | H24O12 | 7.623 | 16 | −189.36403 | −0.232 | 0.0126 |
| VASP | r2scan+rvv10 (spin) | 500 | H24O12 | 7.799 | 6 | −189.14530 |  | 0.1302 |
| VASP | r2scan+rvv10 | 600 | H24O12 | 7.701 | 6 | −189.29033 | 0.054 | 0.0072 |
| VASP | r2scan+rvv10 | 600 | H24O12 | 7.701 | 18 | −189.29000 | −0.189 | 0.0077 |
| VASP | r2scan+rvv10 (spin) | 500 | H8O4 | 6.227 | 12 | −63.04217 |  | 0.1829 |
| VASP | r2scan+rvv10 | 600 | H8O4 | 6.065 | 12 | −63.09342 | 0.128 | 0.0228 |
| VASP | r2scan+rvv10 | 600 | H8O4 | 6.065 | 40 | −63.09322 | −0.156 | 0.0229 |
| VASP | r2scan+rvv10 (spin) | 500 | Sn4H24Cl16O12 | 16.064 | 4 | −404.10181 |  | 0.2619 |
| VASP | r2scan+rvv10 | 600 | Sn4H24Cl16O12 | 14.357 | 3 | −404.65469 | 0.008 | 0.0120 |
| VASP | r2scan+rvv10 | 600 | Sn4H24Cl16O12 | 14.357 | 11 | −404.65846 | −0.017 | 0.0121 |
| VASP | r2scan+rvv10 (spin) | 500 | Sn2H20Cl8O10 | 13.408 | 6 | −265.56855 |  | 0.1806 |
| VASP | r2scan+rvv10 | 600 | Sn2H20Cl8O10 | 12.186 | 4 | −265.93738 | −0.010 | 0.0226 |
| VASP | r2scan+rvv10 | 600 | Sn2H20Cl8O10 | 12.186 | 16 | −265.93848 | −0.054 | 0.0223 |
| VASP | r2scan+rvv10 (spin) | 500 | Ag4Au6 | 17.627 | 8 | −371.96449 |  | 0.0350 |
| VASP | r2scan+rvv10 | 600 | Ag4Au6 | 17.082 | 12 | −372.35796 | 0.126 | 0.0029 |
| VASP | r2scan+rvv10 (spin) | 500 | Ag4Au6 | 17.082 | 28 | −372.26657 |  | 0.0188 |
| VASP | r2scan+rvv10 | 500 | Ag4Au6 | 17.082 | 28 | −372.26657 |  | 0.0212 |
| VASP | r2scan+rvv10 | 600 | Ag4Au6 | 17.082 | 44 | −372.32102 | 0.354 | 0.0328 |
| VASP | r2scan+rvv10 (spin) | 500 | K4Sn2Cl12 | 28.015 | 6 | −182.01644 |  | 0.0186 |
| VASP | r2scan+rvv10 | 600 | K4Sn2Cl12 | 26.768 | 4 | −182.09743 | 0.045 | 0.0068 |
| VASP | r2scan+rvv10 | 600 | K4Sn2Cl12 | 26.768 | 9 | −182.09943 | 0.121 | 0.0063 |
| VASP | r2scan+rvv10 (spin) | 500 | Cl16H32O16Sn4 | 13.344 | 4 | −467.95996 |  | 0.2092 |
| VASP | r2scan+rvv10 | 600 | Cl16H32O16Sn4 | 13.137 | 4 | −468.18060 | −0.007 | 0.0218 |
| VASP | r2scan+rvv10 | 600 | Cl16H32O16Sn4 | 13.137 | 11 | −468.18363 | −0.033 | 0.0228 |
| VASP | r2scan+rvv10 (spin) | 500 | Sn4H16Cl8O8 | 15.201 | 8 | −284.36252 |  | 0.1831 |
| VASP | r2scan+rvv10 | 600 | Sn4H16Cl8O8 | 14.326 | 4 | −284.56770 | 0.007 | 0.0123 |
| VASP | r2scan+rvv10 | 600 | Sn4H16Cl8O8 | 14.326 | 18 | −284.56569 | −0.142 | 0.0123 |
| VASP | r2scan+rvv10 (spin) | 500 | Ag3Au4 | 17.640 | 16 | −254.74252 |  | 0.0457 |
| VASP | r2scan+rvv10 | 600 | Ag3Au4 | 17.136 | 21 | −254.45115 | −0.026 | 0.0045 |
| VASP | r2scan+rvv10 (spin) | 500 | Ag3Au4 | 17.136 | 47 | −254.42826 |  | 0.0562 |
| VASP | r2scan+rvv10 | 500 | Ag3Au4 | 17.136 | 47 | −254.42827 |  | 0.0577 |
| VASP | r2scan+rvv10 | 600 | Ag3Au4 | 17.136 | 83 | −254.48551 | −0.054 | 0.0377 |
| VASP | r2scan+rvv10 (spin) | 500 | Cl16H16O8Sn4 | 17.141 | 5 | −340.61987 |  | 0.1283 |
| VASP | r2scan+rvv10 | 600 | Cl16H16O8Sn4 | 16.317 | 5 | −340.77634 | −0.011 | 0.0374 |
| VASP | r2scan+rvv10 | 600 | Cl16H16O8Sn4 | 16.317 | 12 | −340.77736 | −0.015 | 0.0374 |
| VASP | r2scan+rvv10 (spin) | 500 | Sn2H32Cl8O16 | 12.148 | 6 | −360.36196 |  | 0.1923 |
| VASP | r2scan+rvv10 | 600 | Sn2H32Cl8O16 | 11.002 | 4 | −360.82322 | 0.008 | 0.0383 |
| VASP | r2scan+rvv10 | 600 | Sn2H32Cl8O16 | 11.002 | 14 | −360.82325 | −0.063 | 0.0384 |
